# Powder patterns and thermal motion: CeV3SbF20, polymorph S9

DFT here is VASP in r²SCAN+rVV10.

The nominal charges in CeV3SbF20 are Ce +3, V +4, Sb +5 and F -1.

Conventional cell of polymorph S9 in DFT, without thermal expansion
| Space group | a (Å) | b | c | α (°) | β | γ |
| --- | --- | --- | --- | --- | --- | --- |
| P1 | 8.155 | 8.669 | 11.275 | 96.6 | 109.8 | 104.8 |

Its highest X-ray peaks from 2θ = 3.1° to 70°, simulated for a wavelength of 1.5406 Å and lines 0.12° wide, each given by the reflection that adds the most at its top, and how far the learned potential's own cell would shift that
| h k l | d (Å) | 2θ (°) | Peak's height (highest = 100) | Shift in 2θ (°) |
| --- | --- | --- | --- | --- |
| 0 0 2 | 5.174 | 17.12 | 47 | 0.00 |
| 1 −2 0 | 4.167 | 21.31 | 100 | −0.08 |
| 0 1 2 | 3.992 | 22.25 | 50 | −0.04 |
| 1 −1 2 | 3.768 | 23.59 | 43 | −0.04 |
| 2 0 −2 | 3.724 | 23.88 | 93 | −0.07 |
| 1 0 2 | 3.616 | 24.60 | 82 | −0.05 |

Mean square displacements in S9 at 300 K, in the learned potential (Å²)
| F | V | Sb | Ce |
| --- | --- | --- | --- |
| 0.0288 | 0.0121 | 0.0167 | 0.0121 |

Limits and warnings
Texture, absorption, anomalous scattering and diffuse scattering are left out.
No thermal expansion could be calculated for S9, so its cell is the static one, and a warm sample's lines would shift.
The neutron pattern is the nuclei's alone, with no magnetic lines.
In S9 50% of the rms force at 600 K isn't harmonic, so its values at that temperature and above are rough.
For F in S9 42% of the rms force isn't harmonic at 300 K, so that element's motion is rough from there.
No separate long-range electric term is added to the phonons, so the splitting of longitudinal from transverse optical modes is missing at Γ and rough near it.


DFT did not finish relaxing S9, so its peaks' angles, and their shifts in the learned potential's cell, are for a cell that isn't
  at DFT's minimum.